# Phonons of Ba2SeO4 in DFT: Ba5Eu2Se4O16

Calculated with VASP (r²SCAN+rVV10) and phonopy.

## The displacements

| Run | Atom | Displacement (Å) | Energy above the undisplaced cell (meV) | Restoring force over displacement (eV/Å²) | Electronic steps |
| --- | --- | --- | --- | --- | --- |
| 1 | O 1 | 0.0160 0.0120 0.0000 | 1.40 | 4.367 | 12 |
| 2 | O 1 | −0.0160 0.0120 0.0000 | 5.58 | 23.971 | 12 |
| 3 | O 1 | 0.0000 0.0000 0.0200 | 2.03 | 7.287 | 12 |
| 4 | O 9 | 0.0160 0.0120 0.0000 | 3.45 | 12.744 | 12 |
| 5 | O 9 | 0.0000 0.0000 0.0200 | 2.23 | 12.354 | 12 |
| 6 | O 11 | 0.0160 0.0120 0.0000 | 2.23 | 4.354 | 12 |
| 7 | O 11 | 0.0000 0.0000 0.0200 | −0.45 | 5.644 | 12 |
| 8 | Se 33 | 0.0160 0.0120 0.0000 | 8.30 | 35.004 | 12 |
| 9 | Se 33 | 0.0000 0.0000 0.0200 | 6.46 | 31.003 | 12 |
| 10 | Ba 41 | 0.0160 0.0120 0.0000 | 1.60 | 6.330 | 12 |
| 11 | Ba 41 | 0.0000 0.0000 0.0200 | 2.16 | 7.977 | 12 |
| 12 | Ba 45 | 0.0160 0.0120 0.0000 | 1.27 | 5.332 | 12 |
| 13 | Ba 45 | 0.0000 0.0000 0.0200 | 2.12 | 4.853 | 12 |
| 14 | O 1 | −0.0160 −0.0120 0.0000 | 1.49 | 4.392 | 12 |
| 15 | O 1 | 0.0160 −0.0120 0.0000 | 5.60 | 26.299 | 12 |
| 16 | O 1 | 0.0000 0.0000 −0.0200 | 2.04 | 7.333 | 12 |
| 17 | O 9 | −0.0160 −0.0120 0.0000 | 2.71 | 12.316 | 12 |
| 18 | O 9 | 0.0000 0.0000 −0.0200 | 2.83 | 12.954 | 12 |
| 19 | O 11 | −0.0160 −0.0120 0.0000 | 0.67 | 4.412 | 12 |
| 20 | O 11 | 0.0000 0.0000 −0.0200 | 2.69 | 5.593 | 12 |
| 21 | Se 33 | −0.0160 −0.0120 0.0000 | 7.25 | 37.022 | 12 |
| 22 | Se 33 | 0.0000 0.0000 −0.0200 | 6.13 | 31.943 | 12 |
| 23 | Ba 41 | −0.0160 −0.0120 0.0000 | 2.08 | 6.371 | 12 |
| 24 | Ba 41 | 0.0000 0.0000 −0.0200 | 1.06 | 8.066 | 12 |
| 25 | Ba 45 | −0.0160 −0.0120 0.0000 | 2.00 | 5.302 | 12 |
| 26 | Ba 45 | 0.0000 0.0000 −0.0200 | −0.15 | 5.043 | 12 |

## The run that the report quotes

```
DAV:   6    -0.864844948802E+03   -0.10224E-03   -0.16721E-03   808   0.176E-01    0.116E-01
DAV:   7    -0.864845059003E+03   -0.11020E-03   -0.10046E-03   872   0.103E-01    0.438E-02
DAV:   8    -0.864845053201E+03    0.58027E-05   -0.19095E-04   728   0.428E-02    0.162E-02
DAV:   9    -0.864845053419E+03   -0.21849E-06   -0.25947E-05   760   0.160E-02    0.109E-02
DAV:  10    -0.864845049215E+03    0.42042E-05   -0.14991E-06   408   0.636E-03    0.560E-03
DAV:  11    -0.864845045548E+03    0.36665E-05   -0.28656E-06   416   0.585E-03    0.141E-03
DAV:  12    -0.864845045216E+03    0.33258E-06   -0.99429E-07   384   0.789E-03
   1 F= -.86484505E+03 E0= -.86484505E+03  d E =-.263008E-24
```

```
  FREE ENERGIE OF THE ION-ELECTRON SYSTEM (eV)
  ---------------------------------------------------
  free  energy   TOTEN  =      -864.84504522 eV

  energy  without entropy=     -864.84504522  energy(sigma->0) =     -864.84504522
 POSITION                                       TOTAL-FORCE (eV/Angst)
 -----------------------------------------------------------------------------------
      5.65376      5.54470      4.42171        -0.092306      0.125147     -0.162881
     -1.82811      5.54470      4.42171         0.005440     -0.001778     -0.002662
     -1.91282      8.34202     10.20596        -0.005170     -0.006151      0.005386
     -1.91282      2.74737     10.20596        -0.004909     -0.003182      0.001358
      1.91282      2.84727      1.36255         0.005279      0.002708      0.003062
      1.91282      8.44192      1.36255         0.003132      0.003254      0.004640
     -5.65376      5.64460      7.14681        -0.001511      0.005273     -0.001882
      1.82811      5.64460      7.14681        -0.007893      0.005659     -0.003206
     -0.33463      6.99331      7.76369        -0.019330     -0.004058      0.012629
     -0.33463      1.39866      7.76369        -0.019330      0.004058      0.012629
     -0.96432      6.99331      1.16532        -0.046007      0.002925      0.085422
     -0.96432      1.39866      1.16532        -0.046007     -0.002925      0.085422
     -4.07557      6.99331      9.58908        -0.020777     -0.002318     -0.010404
      3.40630      6.99331      9.58908        -0.020777      0.002318     -0.010404
      4.70525      4.19599      6.94958         0.008174      0.000000      0.105808
     -2.77662      4.19599      6.94958         0.047472      0.000000      0.073680
     -1.82811      8.44192      4.42171        -0.092306     -0.125147     -0.162881
     -1.82811      2.84727      4.42171         0.005440      0.001778     -0.002662
      0.96432      4.19599     10.40319         0.044112      0.000000     -0.072648
      0.96432      9.79063     10.40319         0.051400     -0.000000     -0.067692
      0.33463      4.19599      3.80483         0.021289      0.000000     -0.016735
      0.33463      9.79063      3.80483         0.183743      0.000000     -0.307447
      1.82811      2.74737      7.14681        -0.007893     -0.005659     -0.003206
      1.82811      8.34202      7.14681        -0.001511     -0.005273     -0.001882
      4.07557      4.19599      1.97943         0.028081     -0.000000      0.018884
     -3.40630      4.19599      1.97943         0.020886     -0.000000      0.015496
     -4.70525      6.99331      4.61894        -0.050791     -0.003423     -0.085253
      2.77662      6.99331      4.61894        -0.050791      0.003423     -0.085253
      1.91282      5.54470      1.36255         0.005279     -0.002708      0.003062
     -5.56905      5.54470      1.36255         0.003132     -0.003254      0.004640
     -1.91282      5.64460     10.20596        -0.004909      0.003182      0.001358
      5.56905      5.64460     10.20596        -0.005170      0.006151      0.005386
     -0.95003      9.79063      4.95252         0.018699     -0.000000      0.628533
     -0.95003      4.19599      4.97252        -0.040725      0.000000     -0.005592
      2.79090      4.19599      0.81174        -0.045762     -0.000000      0.005076
     -4.69097      4.19599      0.81174        -0.039991      0.000000      0.005120
      0.95003      1.39866      6.59600         0.034722     -0.003141      0.017758
      0.95003      6.99331      6.59600         0.034722      0.003141      0.017758
     -2.79090      6.99331     10.75677         0.038439      0.002425     -0.015659
      4.69097      6.99331     10.75677         0.038439     -0.002425     -0.015659
      0.50066      1.39866      3.25008         0.023427      0.023815     -0.034167
      0.50066      6.99331      3.25008         0.023427     -0.023815     -0.034167
     -3.24027      6.99331      2.53418         0.010750     -0.004277      0.022222
      4.24160      6.99331      2.53418         0.010750      0.004277      0.022222
     -0.75935      9.79063      0.86125         0.024281      0.000000     -0.080279
     -0.75935      4.19599      0.86125         0.023027     -0.000000     -0.060077
      2.98159      4.19599      4.92300         0.026100      0.000000      0.076372
     -4.50029      4.19599      4.92300         0.032489      0.000000      0.069898
     -0.50066      9.79063      8.31843        -0.033247      0.000000     -0.025444
     -0.50066      4.19599      8.31843        -0.012421      0.000000      0.027534
      0.75935      1.39866     10.70726        -0.022237      0.000539      0.051902
      0.75935      6.99331     10.70726        -0.022237     -0.000539      0.051902
     -2.98159      6.99331      6.64551        -0.018801      0.017156     -0.049310
      4.50029      6.99331      6.64551        -0.018801     -0.017156     -0.049310
      3.24027      4.19599      9.03434        -0.003882     -0.000000     -0.039404
     -4.24160      4.19599      9.03434        -0.016638      0.000000     -0.028991
 -----------------------------------------------------------------------------------
    total drift:                                0.000004      0.000000     -0.000008
```

## Frequencies at the wave vectors that the supercell holds, in THz

(0.500, 0.500, 0.000): 1.85 1.85 1.85 1.85 2.15 2.15 2.15 2.15 2.23 2.23 2.23 2.23 2.82 2.82 2.82 2.82 2.98 2.98 2.98 2.98 3.34 3.34 3.34 3.34 3.93 3.93 3.93 3.93 4.26 4.26 4.26 4.26 4.46 4.46 4.46 4.46 5.01 5.01 5.01 5.01 5.18 5.18 5.18 5.18 5.46 5.46 5.46 5.46 7.25 7.25 7.25 7.25 8.59 8.59 8.59 8.59 9.56 9.56 9.56 9.56 11.14 11.14 11.14 11.14 12.14 12.14 12.14 12.14 12.99 12.99 12.99 12.99 20.60 20.60 20.60 20.60 23.38 23.38 23.38 23.38 23.87 23.87 23.87 23.87
